# Local structure and the atoms' vibrations: Ca9Ge4Kr5O27, polymorph S3

The nominal charges in Ca9Ge4Kr5O27 are Ca +2, Ge +4, Kr +4 and O -2.

Local structure and the atoms' vibrations of polymorph S3: near contacts, from the learned potential's harmonic phonons
| Pair | Contacts in the primitive cell | Mean length (Å) | Static variance (Å²) | Thermal σ² at 20 K (Å²) | At 300 K | Range of lengths (Å) | Range of σ² at 300 K |
| --- | --- | --- | --- | --- | --- | --- | --- |
| O–O | 6 | 1.276 | 0.0050 | 0.0017 | 0.0018 | 1.204 to 1.351 | 0.0013 to 0.0025 |
| Ca–O | 58 | 2.437 | 0.0295 | 0.0056 | 0.0156 | 2.190 to 2.952 | 0.0042 to 0.1406 |
| Ge–O | 16 | 1.753 | 0.0004 | 0.0018 | 0.0020 | 1.724 to 1.791 | 0.0018 to 0.0022 |
| Kr–O | 28 | 3.608 | 0.0242 | 0.0222 | 0.2067 | 3.231 to 3.834 | 0.0514 to 0.7563 |
| Ca–Kr from 3.45 Å | 2 | 3.463 | 0.0002 | 0.0102 | 0.0915 | 3.450 to 3.477 | 0.0782 to 0.1048 |
| Ca–Kr from 3.72 Å | 2 | 3.797 | 0.0063 | 0.0126 | 0.1291 | 3.718 to 3.877 | 0.0932 to 0.1649 |
| Ca–Kr from 4.15 Å | 2 | 4.168 | 0.0004 | 0.0099 | 0.0903 | 4.148 to 4.188 | 0.0704 to 0.1102 |
| Kr–Kr | 11 | 3.933 | 0.0168 | 0.0173 | 0.1970 | 3.742 to 4.221 | 0.0769 to 0.3857 |

The atoms' vibrations in S3, where β is the reduced partition function ratio for a nominal isotope one unit heavier than the element's mean mass
| Element | Kinetic energy at 300 K (meV) | Mean force constant (N/m) | 1000 ln β per mass unit at 300 K | At 600 K |
| --- | --- | --- | --- | --- |
| O | 55.15 | 274 | 37.26 | 11.16 |
| Ca | 43.07 | 142 | 4.04 | 1.04 |
| Ge | 48.40 | 636 | 5.06 | 1.39 |
| Kr | 38.88 | 7 | 0.05 | 0.01 |

Limits and warnings
The motion is harmonic, so the peaks are symmetric. These values have no error bar of their own.
For these phonons DFT's structure of S3 was relaxed afresh in the learned potential, which changed it by 4.8% in volume and up to 0.69 Å in an atom's place. The phonons are those of the result, which can differ from the search's structure too.
With the force constants interpolated between the supercell's own wave vectors, S3 has imaginary modes down to 0.25i THz, which are left out of any sum that meets them. At q = (−1/2, 1/2, −1) in the conventional cell's reciprocal axes, interpolation gives 0.25i THz, and a supercell that holds that wave vector gives 0.25i THz. So the potential has a weak instability there, and values that hang on the lowest modes are unsure.
The potential has no spins, so magnetic order, its heat capacity and its coupling to the lattice are left out.
In S3 75% of the rms force at 100 K isn't harmonic, so its values at that temperature and above are rough.
No separate long-range electric term is added to the phonons, so the splitting of longitudinal from transverse optical modes is missing at Γ and rough near it.
The Kr–O shell has no clear end, as the next distance after 3.834 Å is 3.944 Å.
The Kr–Kr shell has no clear end, as the next distance after 4.221 Å is 4.656 Å.
A shell ends at the widest gap in its distances that begins within 1.35 times the shortest. For loose contacts a small change of structure can move that end far, so their counts and means can't be compared between polymorphs. The Kr–O contacts stop at 3.834 Å, and the next is at 3.944 Å. The Kr–Kr contacts stop at 4.221 Å, and the next is at 4.656 Å.

Wall time and hardware
The phonons, the pair distributions and the neutron spectra together, in the learned potential, for S3 (45 atoms in the cell): 100 s on one H100 and 20 CPU cores, both shared with up to five other calculations.
